# Phonons of F1-1 in DFT: BeXe5Cl12

Calculated with VASP (r²SCAN+rVV10) and phonopy.

## The displacements

| Run | Atom | Displacement (Å) | Energy above the undisplaced cell (meV) | Restoring force over displacement (eV/Å²) | Electronic steps |
| --- | --- | --- | --- | --- | --- |
| 1 | Be 1 | 0.0200 −0.0001 0.0001 | 2.44 | 12.116 | 11 |
| 2 | Be 1 | 0.0005 0.0200 0.0001 | 1.62 | 8.008 | 11 |
| 3 | Be 1 | 0.0016 0.0042 0.0195 | 1.63 | 7.971 | 11 |
| 4 | Be 3 | 0.0200 −0.0001 0.0001 | 2.41 | 12.123 | 11 |
| 5 | Be 3 | 0.0005 0.0200 0.0001 | 1.59 | 7.967 | 11 |
| 6 | Be 3 | 0.0016 0.0042 0.0195 | 1.59 | 8.093 | 11 |
| 7 | Cl 5 | 0.0200 −0.0001 0.0001 | 1.36 | 6.996 | 11 |
| 8 | Cl 5 | 0.0005 0.0200 0.0001 | 2.03 | 11.095 | 11 |
| 9 | Cl 5 | 0.0016 0.0042 0.0195 | 0.62 | 3.563 | 11 |
| 10 | Cl 7 | 0.0200 −0.0001 0.0001 | 1.34 | 7.097 | 11 |
| 11 | Cl 7 | 0.0005 0.0200 0.0001 | 0.45 | 2.287 | 11 |
| 12 | Cl 7 | 0.0016 0.0042 0.0195 | 2.26 | 10.578 | 11 |
| 13 | Cl 9 | 0.0200 −0.0001 0.0001 | 1.43 | 7.151 | 11 |
| 14 | Cl 9 | 0.0005 0.0200 0.0001 | 0.43 | 2.185 | 11 |
| 15 | Cl 9 | 0.0016 0.0042 0.0195 | 1.80 | 10.083 | 11 |
| 16 | Cl 11 | 0.0200 −0.0001 0.0001 | 1.39 | 6.958 | 11 |
| 17 | Cl 11 | 0.0005 0.0200 0.0001 | 2.49 | 11.643 | 11 |
| 18 | Cl 11 | 0.0016 0.0042 0.0195 | 0.76 | 3.507 | 11 |
| 19 | Cl 13 | 0.0200 −0.0001 0.0001 | 1.60 | 6.716 | 11 |
| 20 | Cl 13 | 0.0005 0.0200 0.0001 | 2.04 | 8.515 | 11 |
| 21 | Cl 13 | 0.0016 0.0042 0.0195 | 1.20 | 5.174 | 11 |
| 22 | Cl 15 | 0.0200 −0.0001 0.0001 | 1.11 | 7.076 | 11 |
| 23 | Cl 15 | 0.0005 0.0200 0.0001 | 1.47 | 9.009 | 11 |
| 24 | Cl 15 | 0.0016 0.0042 0.0195 | 0.90 | 5.474 | 11 |
| 25 | Cl 17 | 0.0200 −0.0001 0.0001 | 1.06 | 4.878 | 11 |
| 26 | Cl 17 | 0.0005 0.0200 0.0001 | 0.29 | 1.132 | 11 |
| 27 | Cl 17 | 0.0016 0.0042 0.0195 | 2.23 | 11.248 | 11 |
| 28 | Cl 19 | 0.0200 −0.0001 0.0001 | 0.82 | 4.688 | 11 |
| 29 | Cl 19 | 0.0005 0.0200 0.0001 | 0.22 | 1.142 | 11 |
| 30 | Cl 19 | 0.0016 0.0042 0.0195 | 2.17 | 10.450 | 11 |
| 31 | Cl 21 | 0.0200 −0.0001 0.0001 | 2.52 | 10.342 | 11 |
| 32 | Cl 21 | 0.0005 0.0200 0.0001 | 0.11 | 0.712 | 11 |
| 33 | Cl 21 | 0.0016 0.0042 0.0195 | 1.53 | 6.066 | 11 |
| 34 | Cl 23 | 0.0200 −0.0001 0.0001 | 1.97 | 9.139 | 11 |
| 35 | Cl 23 | 0.0005 0.0200 0.0001 | 1.66 | 6.070 | 11 |
| 36 | Cl 23 | 0.0016 0.0042 0.0195 | 0.34 | 2.488 | 11 |
| 37 | Cl 25 | 0.0200 −0.0001 0.0001 | 1.55 | 7.988 | 11 |
| 38 | Cl 25 | 0.0005 0.0200 0.0001 | 1.11 | 6.946 | 11 |
| 39 | Cl 25 | 0.0016 0.0042 0.0195 | 0.57 | 2.389 | 11 |
| 40 | Cl 27 | 0.0200 −0.0001 0.0001 | 1.80 | 7.647 | 11 |
| 41 | Cl 27 | 0.0005 0.0200 0.0001 | 1.56 | 7.727 | 11 |
| 42 | Cl 27 | 0.0016 0.0042 0.0195 | 1.34 | 7.184 | 11 |
| 43 | Cl 29 | 0.0200 −0.0001 0.0001 | 1.42 | 7.795 | 11 |
| 44 | Cl 29 | 0.0005 0.0200 0.0001 | 1.57 | 7.399 | 11 |
| 45 | Cl 29 | 0.0016 0.0042 0.0195 | 1.50 | 7.074 | 11 |
| 46 | Cl 31 | 0.0200 −0.0001 0.0001 | 1.49 | 7.510 | 11 |
| 47 | Cl 31 | 0.0005 0.0200 0.0001 | 1.77 | 7.629 | 11 |
| 48 | Cl 31 | 0.0016 0.0042 0.0195 | 0.29 | 2.116 | 11 |
| 49 | Cl 33 | 0.0200 −0.0001 0.0001 | 1.89 | 9.641 | 11 |
| 50 | Cl 33 | 0.0005 0.0200 0.0001 | 0.78 | 6.201 | 11 |
| 51 | Cl 33 | 0.0016 0.0042 0.0195 | 0.51 | 1.785 | 11 |
| 52 | Cl 35 | 0.0200 −0.0001 0.0001 | 1.83 | 11.344 | 11 |
| 53 | Cl 35 | 0.0005 0.0200 0.0001 | 0.09 | 0.600 | 11 |
| 54 | Cl 35 | 0.0016 0.0042 0.0195 | 0.86 | 6.176 | 11 |
| 55 | Cl 37 | 0.0200 −0.0001 0.0001 | 2.35 | 10.305 | 11 |
| 56 | Cl 37 | 0.0005 0.0200 0.0001 | 0.23 | 0.637 | 11 |
| 57 | Cl 37 | 0.0016 0.0042 0.0195 | 1.87 | 7.181 | 11 |
| 58 | Cl 39 | 0.0200 −0.0001 0.0001 | 1.85 | 10.658 | 11 |
| 59 | Cl 39 | 0.0005 0.0200 0.0001 | 0.07 | 0.845 | 11 |
| 60 | Cl 39 | 0.0016 0.0042 0.0195 | 0.85 | 6.607 | 11 |
| 61 | Cl 41 | 0.0200 −0.0001 0.0001 | 1.89 | 12.402 | 11 |
| 62 | Cl 41 | 0.0005 0.0200 0.0001 | 0.50 | 5.655 | 11 |
| 63 | Cl 41 | 0.0016 0.0042 0.0195 | 0.44 | 0.930 | 11 |
| 64 | Cl 43 | 0.0200 −0.0001 0.0001 | 2.95 | 11.703 | 11 |
| 65 | Cl 43 | 0.0005 0.0200 0.0001 | 1.81 | 5.783 | 11 |
| 66 | Cl 43 | 0.0016 0.0042 0.0195 | 0.04 | 1.223 | 11 |
| 67 | Cl 45 | 0.0200 −0.0001 0.0001 | 1.55 | 10.182 | 11 |
| 68 | Cl 45 | 0.0005 0.0200 0.0001 | 1.11 | 5.976 | 11 |
| 69 | Cl 45 | 0.0016 0.0042 0.0195 | 0.45 | 2.205 | 11 |
| 70 | Cl 47 | 0.0200 −0.0001 0.0001 | 2.37 | 9.513 | 11 |
| 71 | Cl 47 | 0.0005 0.0200 0.0001 | 1.31 | 6.096 | 11 |
| 72 | Cl 47 | 0.0016 0.0042 0.0195 | 0.39 | 2.078 | 11 |
| 73 | Cl 49 | 0.0200 −0.0001 0.0001 | 2.69 | 10.540 | 11 |
| 74 | Cl 49 | 0.0005 0.0200 0.0001 | 0.13 | 0.662 | 11 |
| 75 | Cl 49 | 0.0016 0.0042 0.0195 | 1.54 | 5.962 | 11 |
| 76 | Cl 51 | 0.0200 −0.0001 0.0001 | 1.78 | 11.392 | 11 |
| 77 | Cl 51 | 0.0005 0.0200 0.0001 | 0.07 | 0.722 | 11 |
| 78 | Cl 51 | 0.0016 0.0042 0.0195 | 0.92 | 6.141 | 11 |
| 79 | Xe 53 | 0.0200 −0.0001 0.0001 | 0.19 | 0.650 | 11 |
| 80 | Xe 53 | 0.0005 0.0200 0.0001 | 0.24 | 0.792 | 11 |
| 81 | Xe 53 | 0.0016 0.0042 0.0195 | 0.14 | 0.783 | 11 |
| 82 | Xe 55 | 0.0200 −0.0001 0.0001 | 0.20 | 0.619 | 11 |
| 83 | Xe 55 | 0.0005 0.0200 0.0001 | 0.14 | 0.776 | 11 |
| 84 | Xe 55 | 0.0016 0.0042 0.0195 | 0.19 | 0.694 | 11 |
| 85 | Xe 57 | 0.0200 −0.0001 0.0001 | 0.08 | 0.812 | 11 |
| 86 | Xe 57 | 0.0005 0.0200 0.0001 | 0.07 | 0.937 | 11 |
| 87 | Xe 57 | 0.0016 0.0042 0.0195 | 0.14 | 0.952 | 11 |
| 88 | Xe 59 | 0.0200 −0.0001 0.0001 | −0.03 | 0.596 | 11 |
| 89 | Xe 59 | 0.0005 0.0200 0.0001 | 0.18 | 0.715 | 11 |
| 90 | Xe 59 | 0.0016 0.0042 0.0195 | 0.14 | 0.877 | 11 |
| 91 | Xe 61 | 0.0200 −0.0001 0.0001 | 0.12 | 1.051 | 11 |
| 92 | Xe 61 | 0.0005 0.0200 0.0001 | 0.16 | 0.909 | 11 |
| 93 | Xe 61 | 0.0016 0.0042 0.0195 | 0.22 | 1.090 | 11 |
| 94 | Xe 63 | 0.0200 −0.0001 0.0001 | 0.22 | 0.639 | 11 |
| 95 | Xe 63 | 0.0005 0.0200 0.0001 | 0.17 | 1.039 | 11 |
| 96 | Xe 63 | 0.0016 0.0042 0.0195 | 0.31 | 1.005 | 11 |
| 97 | Xe 65 | 0.0200 −0.0001 0.0001 | 0.15 | 0.576 | 11 |
| 98 | Xe 65 | 0.0005 0.0200 0.0001 | 0.19 | 0.691 | 11 |
| 99 | Xe 65 | 0.0016 0.0042 0.0195 | 0.15 | 0.840 | 11 |
| 100 | Xe 67 | 0.0200 −0.0001 0.0001 | 0.13 | 0.846 | 11 |
| 101 | Xe 67 | 0.0005 0.0200 0.0001 | 0.15 | 0.962 | 11 |
| 102 | Xe 67 | 0.0016 0.0042 0.0195 | 0.20 | 0.821 | 11 |
| 103 | Xe 69 | 0.0200 −0.0001 0.0001 | 0.10 | 0.414 | 11 |
| 104 | Xe 69 | 0.0005 0.0200 0.0001 | 0.29 | 0.935 | 11 |
| 105 | Xe 69 | 0.0016 0.0042 0.0195 | 0.12 | 0.674 | 11 |
| 106 | Xe 71 | 0.0200 −0.0001 0.0001 | 0.05 | 0.408 | 11 |
| 107 | Xe 71 | 0.0005 0.0200 0.0001 | 0.09 | 0.648 | 11 |
| 108 | Xe 71 | 0.0016 0.0042 0.0195 | 0.14 | 0.602 | 11 |
| 109 | Be 1 | −0.0200 0.0001 −0.0001 | 2.40 | 12.117 | 11 |
| 110 | Be 1 | −0.0005 −0.0200 −0.0001 | 1.57 | 7.966 | 11 |
| 111 | Be 1 | −0.0016 −0.0042 −0.0195 | 1.58 | 8.090 | 11 |
| 112 | Be 3 | −0.0200 0.0001 −0.0001 | 2.44 | 12.123 | 11 |
| 113 | Be 3 | −0.0005 −0.0200 −0.0001 | 1.60 | 8.007 | 11 |
| 114 | Be 3 | −0.0016 −0.0042 −0.0195 | 1.61 | 7.975 | 11 |
| 115 | Cl 5 | −0.0200 0.0001 −0.0001 | 1.43 | 7.004 | 11 |
| 116 | Cl 5 | −0.0005 −0.0200 −0.0001 | 2.52 | 11.692 | 11 |
| 117 | Cl 5 | −0.0016 −0.0042 −0.0195 | 0.76 | 3.383 | 11 |
| 118 | Cl 7 | −0.0200 0.0001 −0.0001 | 1.49 | 7.081 | 11 |
| 119 | Cl 7 | −0.0005 −0.0200 −0.0001 | 0.45 | 2.229 | 11 |
| 120 | Cl 7 | −0.0016 −0.0042 −0.0195 | 1.89 | 10.154 | 11 |
| 121 | Cl 9 | −0.0200 0.0001 −0.0001 | 1.42 | 7.131 | 11 |
| 122 | Cl 9 | −0.0005 −0.0200 −0.0001 | 0.45 | 2.254 | 11 |
| 123 | Cl 9 | −0.0016 −0.0042 −0.0195 | 2.34 | 10.636 | 11 |
| 124 | Cl 11 | −0.0200 0.0001 −0.0001 | 1.40 | 6.984 | 11 |
| 125 | Cl 11 | −0.0005 −0.0200 −0.0001 | 2.04 | 11.056 | 11 |
| 126 | Cl 11 | −0.0016 −0.0042 −0.0195 | 0.67 | 3.579 | 11 |
| 127 | Cl 13 | −0.0200 0.0001 −0.0001 | 1.13 | 6.913 | 11 |
| 128 | Cl 13 | −0.0005 −0.0200 −0.0001 | 1.46 | 8.996 | 11 |
| 129 | Cl 13 | −0.0016 −0.0042 −0.0195 | 0.91 | 5.404 | 11 |
| 130 | Cl 15 | −0.0200 0.0001 −0.0001 | 1.67 | 6.865 | 11 |
| 131 | Cl 15 | −0.0005 −0.0200 −0.0001 | 2.04 | 8.497 | 11 |
| 132 | Cl 15 | −0.0016 −0.0042 −0.0195 | 1.24 | 5.223 | 11 |
| 133 | Cl 17 | −0.0200 0.0001 −0.0001 | 0.89 | 4.893 | 11 |
| 134 | Cl 17 | −0.0005 −0.0200 −0.0001 | 0.16 | 1.122 | 11 |
| 135 | Cl 17 | −0.0016 −0.0042 −0.0195 | 2.11 | 10.499 | 11 |
| 136 | Cl 19 | −0.0200 0.0001 −0.0001 | 1.04 | 4.631 | 11 |
| 137 | Cl 19 | −0.0005 −0.0200 −0.0001 | 0.24 | 1.167 | 11 |
| 138 | Cl 19 | −0.0016 −0.0042 −0.0195 | 2.17 | 11.253 | 11 |
| 139 | Cl 21 | −0.0200 0.0001 −0.0001 | 1.75 | 10.967 | 11 |
| 140 | Cl 21 | −0.0005 −0.0200 −0.0001 | 0.18 | 0.721 | 11 |
| 141 | Cl 21 | −0.0016 −0.0042 −0.0195 | 0.89 | 5.986 | 11 |
| 142 | Cl 23 | −0.0200 0.0001 −0.0001 | 1.78 | 9.618 | 11 |
| 143 | Cl 23 | −0.0005 −0.0200 −0.0001 | 0.76 | 5.992 | 11 |
| 144 | Cl 23 | −0.0016 −0.0042 −0.0195 | 0.61 | 2.260 | 11 |
| 145 | Cl 25 | −0.0200 0.0001 −0.0001 | 1.58 | 7.687 | 11 |
| 146 | Cl 25 | −0.0005 −0.0200 −0.0001 | 1.72 | 7.241 | 11 |
| 147 | Cl 25 | −0.0016 −0.0042 −0.0195 | 0.39 | 2.367 | 11 |
| 148 | Cl 27 | −0.0200 0.0001 −0.0001 | 1.32 | 7.940 | 11 |
| 149 | Cl 27 | −0.0005 −0.0200 −0.0001 | 1.59 | 8.031 | 11 |
| 150 | Cl 27 | −0.0016 −0.0042 −0.0195 | 1.55 | 7.280 | 11 |
| 151 | Cl 29 | −0.0200 0.0001 −0.0001 | 1.64 | 7.498 | 11 |
| 152 | Cl 29 | −0.0005 −0.0200 −0.0001 | 1.33 | 7.121 | 11 |
| 153 | Cl 29 | −0.0016 −0.0042 −0.0195 | 1.26 | 6.762 | 11 |
| 154 | Cl 31 | −0.0200 0.0001 −0.0001 | 1.56 | 7.772 | 11 |
| 155 | Cl 31 | −0.0005 −0.0200 −0.0001 | 1.25 | 7.445 | 11 |
| 156 | Cl 31 | −0.0016 −0.0042 −0.0195 | 0.51 | 1.905 | 11 |
| 157 | Cl 33 | −0.0200 0.0001 −0.0001 | 1.88 | 9.178 | 11 |
| 158 | Cl 33 | −0.0005 −0.0200 −0.0001 | 1.74 | 6.426 | 11 |
| 159 | Cl 33 | −0.0016 −0.0042 −0.0195 | 0.25 | 1.981 | 11 |
| 160 | Cl 35 | −0.0200 0.0001 −0.0001 | 2.56 | 10.583 | 11 |
| 161 | Cl 35 | −0.0005 −0.0200 −0.0001 | 0.14 | 0.542 | 11 |
| 162 | Cl 35 | −0.0016 −0.0042 −0.0195 | 1.62 | 6.200 | 11 |
| 163 | Cl 37 | −0.0200 0.0001 −0.0001 | 1.89 | 10.872 | 11 |
| 164 | Cl 37 | −0.0005 −0.0200 −0.0001 | 0.03 | 0.660 | 11 |
| 165 | Cl 37 | −0.0016 −0.0042 −0.0195 | 0.95 | 6.924 | 11 |
| 166 | Cl 39 | −0.0200 0.0001 −0.0001 | 2.29 | 10.060 | 11 |
| 167 | Cl 39 | −0.0005 −0.0200 −0.0001 | 0.26 | 0.802 | 11 |
| 168 | Cl 39 | −0.0016 −0.0042 −0.0195 | 1.82 | 6.738 | 11 |
| 169 | Cl 41 | −0.0200 0.0001 −0.0001 | 2.92 | 11.659 | 11 |
| 170 | Cl 41 | −0.0005 −0.0200 −0.0001 | 1.77 | 5.688 | 11 |
| 171 | Cl 41 | −0.0016 −0.0042 −0.0195 | −0.08 | 0.931 | 11 |
| 172 | Cl 43 | −0.0200 0.0001 −0.0001 | 1.89 | 12.522 | 11 |
| 173 | Cl 43 | −0.0005 −0.0200 −0.0001 | 0.48 | 5.692 | 11 |
| 174 | Cl 43 | −0.0016 −0.0042 −0.0195 | 0.45 | 1.249 | 11 |
| 175 | Cl 45 | −0.0200 0.0001 −0.0001 | 2.42 | 9.676 | 11 |
| 176 | Cl 45 | −0.0005 −0.0200 −0.0001 | 1.30 | 6.083 | 11 |
| 177 | Cl 45 | −0.0016 −0.0042 −0.0195 | 0.45 | 2.266 | 11 |
| 178 | Cl 47 | −0.0200 0.0001 −0.0001 | 1.55 | 10.091 | 11 |
| 179 | Cl 47 | −0.0005 −0.0200 −0.0001 | 1.10 | 5.950 | 11 |
| 180 | Cl 47 | −0.0016 −0.0042 −0.0195 | 0.43 | 1.948 | 11 |
| 181 | Cl 49 | −0.0200 0.0001 −0.0001 | 1.66 | 11.247 | 11 |
| 182 | Cl 49 | −0.0005 −0.0200 −0.0001 | 0.15 | 0.738 | 11 |
| 183 | Cl 49 | −0.0016 −0.0042 −0.0195 | 0.83 | 5.823 | 11 |
| 184 | Cl 51 | −0.0200 0.0001 −0.0001 | 2.65 | 10.755 | 11 |
| 185 | Cl 51 | −0.0005 −0.0200 −0.0001 | 0.21 | 0.710 | 11 |
| 186 | Cl 51 | −0.0016 −0.0042 −0.0195 | 1.58 | 6.293 | 11 |
| 187 | Xe 53 | −0.0200 0.0001 −0.0001 | 0.07 | 0.649 | 11 |
| 188 | Xe 53 | −0.0005 −0.0200 −0.0001 | 0.08 | 0.816 | 11 |
| 189 | Xe 53 | −0.0016 −0.0042 −0.0195 | 0.17 | 0.803 | 11 |
| 190 | Xe 55 | −0.0200 0.0001 −0.0001 | 0.05 | 0.626 | 11 |
| 191 | Xe 55 | −0.0005 −0.0200 −0.0001 | 0.17 | 0.758 | 11 |
| 192 | Xe 55 | −0.0016 −0.0042 −0.0195 | 0.09 | 0.692 | 11 |
| 193 | Xe 57 | −0.0200 0.0001 −0.0001 | 0.25 | 0.805 | 11 |
| 194 | Xe 57 | −0.0005 −0.0200 −0.0001 | 0.30 | 0.925 | 11 |
| 195 | Xe 57 | −0.0016 −0.0042 −0.0195 | 0.25 | 0.947 | 11 |
| 196 | Xe 59 | −0.0200 0.0001 −0.0001 | 0.26 | 0.586 | 11 |
| 197 | Xe 59 | −0.0005 −0.0200 −0.0001 | 0.11 | 0.719 | 11 |
| 198 | Xe 59 | −0.0016 −0.0042 −0.0195 | 0.21 | 0.864 | 11 |
| 199 | Xe 61 | −0.0200 0.0001 −0.0001 | 0.30 | 1.044 | 11 |
| 200 | Xe 61 | −0.0005 −0.0200 −0.0001 | 0.21 | 0.929 | 11 |
| 201 | Xe 61 | −0.0016 −0.0042 −0.0195 | 0.21 | 1.082 | 11 |
| 202 | Xe 63 | −0.0200 0.0001 −0.0001 | 0.04 | 0.649 | 11 |
| 203 | Xe 63 | −0.0005 −0.0200 −0.0001 | 0.25 | 1.030 | 11 |
| 204 | Xe 63 | −0.0016 −0.0042 −0.0195 | 0.09 | 0.991 | 11 |
| 205 | Xe 65 | −0.0200 0.0001 −0.0001 | 0.08 | 0.574 | 11 |
| 206 | Xe 65 | −0.0005 −0.0200 −0.0001 | 0.08 | 0.684 | 11 |
| 207 | Xe 65 | −0.0016 −0.0042 −0.0195 | 0.19 | 0.868 | 11 |
| 208 | Xe 67 | −0.0200 0.0001 −0.0001 | 0.21 | 0.835 | 11 |
| 209 | Xe 67 | −0.0005 −0.0200 −0.0001 | 0.24 | 0.985 | 11 |
| 210 | Xe 67 | −0.0016 −0.0042 −0.0195 | 0.13 | 0.835 | 11 |
| 211 | Xe 69 | −0.0200 0.0001 −0.0001 | 0.06 | 0.420 | 11 |
| 212 | Xe 69 | −0.0005 −0.0200 −0.0001 | 0.08 | 0.915 | 11 |
| 213 | Xe 69 | −0.0016 −0.0042 −0.0195 | 0.15 | 0.692 | 11 |
| 214 | Xe 71 | −0.0200 0.0001 −0.0001 | 0.11 | 0.413 | 11 |
| 215 | Xe 71 | −0.0005 −0.0200 −0.0001 | 0.17 | 0.665 | 11 |
| 216 | Xe 71 | −0.0016 −0.0042 −0.0195 | 0.11 | 0.603 | 11 |

## The run that the report quotes

```
DAV:   5    -0.787008879722E+03    0.39673E-03   -0.23347E-03   760   0.813E-02    0.130E-01
DAV:   6    -0.787008753845E+03    0.12588E-03   -0.31729E-04   752   0.424E-02    0.439E-02
DAV:   7    -0.787008710582E+03    0.43263E-04   -0.24227E-04   848   0.325E-02    0.192E-02
DAV:   8    -0.787008694542E+03    0.16040E-04   -0.10347E-04   768   0.180E-02    0.160E-02
DAV:   9    -0.787008683484E+03    0.11058E-04   -0.11182E-05   752   0.102E-02    0.722E-03
DAV:  10    -0.787008673811E+03    0.96726E-05   -0.16032E-05   680   0.116E-02    0.470E-03
DAV:  11    -0.787008674105E+03   -0.29313E-06   -0.16541E-05   672   0.621E-03
   1 F= -.78700867E+03 E0= -.78700867E+03  d E =-.199269E-18
```

```
  FREE ENERGIE OF THE ION-ELECTRON SYSTEM (eV)
  ---------------------------------------------------
  free  energy   TOTEN  =      -787.00867410 eV

  energy  without entropy=     -787.00867410  energy(sigma->0) =     -787.00867410
 POSITION                                       TOTAL-FORCE (eV/Angst)
 -----------------------------------------------------------------------------------
      4.95452      9.30751      8.53547        -0.001714     -0.000343     -0.001274
     10.06261      9.28847      8.54974        -0.000711     -0.001406     -0.001436
      2.39826      9.32594      8.51819         0.000004     -0.000211      0.000733
      7.50635      9.30690      8.53245         0.001713      0.000744      0.000678
      1.12552     10.87389      8.77867         0.001742      0.011127      0.001777
      6.23361     10.85484      8.79293         0.001630      0.010516      0.001721
      3.69033      9.56562      6.97852         0.004221      0.000057     -0.009341
      8.79842      9.54658      6.99278         0.003662      0.000110     -0.009165
      3.66226      9.06802     10.07519         0.000086      0.000114      0.012315
      8.77035      9.04898     10.08946        -0.000512      0.000160      0.012298
      1.11922      7.77627      8.26253        -0.000017     -0.009491     -0.000584
      6.22731      7.75723      8.27679        -0.000636     -0.012537     -0.001503
      1.44373      2.55771      9.05923        -0.012378     -0.015841     -0.003810
      6.55182      2.53867      9.07349        -0.013302     -0.013979     -0.004022
      5.70637     16.28537      8.41295         0.013924      0.014524      0.004601
     10.81446     16.26633      8.42721         0.014532      0.015560      0.004746
      4.98872     11.36166     16.00518        -0.003937     -0.003168     -0.000122
     10.09681     11.34262     16.01944        -0.004199     -0.003191      0.000364
      2.64622      7.77247      1.26786         0.005166      0.000212     -0.002237
      7.75431      7.75342      1.28213         0.005607      0.000251     -0.003184
      5.31130      5.43010     16.44563        -0.020857      0.002342     -0.015168
     10.41938      5.41106     16.45990        -0.020980      0.002381     -0.015162
      3.10865     13.38466     14.73112        -0.006331     -0.022606      0.012972
      8.21673     13.36562     14.74538        -0.006388     -0.022545      0.012938
      4.01544      5.18340      2.31941         0.001082      0.015184     -0.008412
      9.12352      5.16436      2.33367         0.001754      0.014501     -0.007873
      2.39389      4.90715     14.24338        -0.012818      0.000240      0.006002
      7.50197      4.88811     14.25764        -0.012872      0.000224      0.006013
      6.20360      3.64583     13.37865         0.006148     -0.005312     -0.004922
     11.31169      3.62679     13.39291         0.006115     -0.005342     -0.004945
      5.30306      3.86906      3.10854         0.001613     -0.012996      0.010134
     10.41115      3.85002      3.12281         0.001019     -0.012661      0.009179
      1.66542     14.58387     14.02327         0.001118      0.023325     -0.012771
      6.77351     14.56483     14.03753         0.001160      0.023288     -0.012737
      2.41074      1.93547      1.23168         0.020241      0.001037      0.017719
      7.51883      1.91643      1.24595         0.020397      0.000958      0.017682
      1.13091      7.24495     11.87469        -0.012787     -0.005008     -0.020860
      6.23899      7.22591     11.88895        -0.012662     -0.005099     -0.020905
      4.74417      7.43484     13.19824         0.012566      0.004555      0.022846
      9.85226      7.41580     13.21250         0.012672      0.004507      0.022809
      3.55117      5.74100      6.25808        -0.211539      0.196831     -0.099731
      8.65925      5.72196      6.27234         0.026802      0.030548     -0.022228
      5.10929      4.63649      6.77642         0.220569     -0.200440      0.097831
     10.23738      4.61737      6.79074        -0.030270     -0.032340      0.019638
      2.07989     14.13048     10.19254         0.023266      0.004358     -0.003187
      7.18798     14.11144     10.20680         0.023127      0.004434     -0.003290
      3.53895     12.96920     10.92376        -0.022419     -0.004265      0.004462
      8.64703     12.95015     10.93802        -0.022351     -0.004309      0.004502
      2.84667     11.33745      3.93669        -0.027888      0.000662     -0.015780
      7.95476     11.31841      3.95096        -0.027732      0.000575     -0.015916
      1.29141     11.56469      5.17868         0.023417      0.002862      0.013829
      6.39949     11.54565      5.19294         0.023267      0.002864      0.013903
      3.48733      5.01918     10.21671        -0.003616     -0.003660      0.004189
      8.59542      5.00014     10.23097        -0.002528     -0.004270      0.002810
      2.42863      2.14902      5.20307        -0.004878      0.001154     -0.002474
      7.53672      2.12998      5.21733        -0.005197      0.002301     -0.001752
      4.53551     16.48897     12.15174         0.004494      0.005536      0.000434
      9.64360     16.46993     12.16601         0.004499      0.005544      0.000453
      4.01178     13.65069      7.00854         0.007010     -0.001537      0.000945
      9.11987     13.63165      7.02280         0.007079     -0.001423      0.001006
      5.09197     10.71028      1.57131         0.004909      0.000530     -0.001114
     10.20006     10.69124      1.58557         0.004871      0.000595     -0.001117
      5.84429     11.05954     12.70067        -0.004449      0.002240     -0.006020
     10.95237     11.04050     12.71493        -0.004455      0.002236     -0.005950
      1.21652      7.67437      4.29766        -0.003322     -0.000975     -0.000306
      6.32461      7.65533      4.31192        -0.002046     -0.003609      0.002627
      2.56613      8.44204     15.57690         0.002157      0.002670     -0.002915
      7.67422      8.42300     15.59116         0.002150      0.002677     -0.002919
      4.01905     17.00063     16.25999        -0.001129     -0.005008      0.001871
      9.12714     16.98159     16.27425        -0.001133     -0.005000      0.001869
      5.39442     14.69346      3.06695         0.001105      0.002020     -0.001379
     10.50251     14.67442      3.08121         0.001161      0.002023     -0.001384
 -----------------------------------------------------------------------------------
    total drift:                                0.002586     -0.001099      0.007952
```

## Frequencies at the wave vectors that the supercell holds, in THz

(0.500, 0.000, 0.000): 0.30 0.34 0.40 0.47 0.50 0.54 0.62 0.63 0.65 0.70 0.72 0.78 0.79 0.82 0.85 0.90 0.92 0.95 0.96 0.97 1.01 1.06 1.06 1.08 1.11 1.14 1.21 1.22 1.25 1.26 1.27 1.30 1.34 1.38 1.43 1.45 1.50 1.57 1.59 1.63 1.65 1.68 1.73 1.73 1.76 1.79 1.84 1.86 1.87 1.91 1.95 1.98 2.01 2.03 2.05 2.08 2.11 2.12 2.17 2.19 2.20 2.22 2.27 2.28 2.38 2.39 2.49 2.52 2.55 2.57 2.68 2.68 2.79 2.84 2.90 2.91 2.97 3.12 3.15 3.20 3.27 3.31 3.34 3.35 3.51 3.61 5.30 5.37 6.43 6.48 9.82 9.84 13.26 13.28 14.92 14.94 15.19 15.35 15.40 15.42 15.48 15.58 15.63 15.96 17.93 17.95 19.27 19.28
